# Ordering by a cluster expansion and Monte Carlo: Lu3B8Sb5O24

DFT here is VASP in r²SCAN+rVV10.

## The cells

The lattice of Lu3B8Sb5O24 (F2), in its primitive cell (Å, degrees and fractional coordinates), with the shared sites' fillings Sb 0.625, Lu 0.375
P2_1; a 4.885, b 4.190, c 10.345, α 90.0, β 92.0, γ 90.0
Sb/Lu 0.471 0.705 0.352
Sb/Lu 0.529 0.205 0.648
Sb/Lu 0.982 0.318 0.143
Sb/Lu 0.018 0.818 0.857
B 0.959 0.216 0.433
B 0.041 0.716 0.567
B 0.481 0.773 0.073
B 0.519 0.273 0.927
O 0.674 0.288 0.402
O 0.326 0.788 0.598
O 0.223 0.711 0.130
O 0.777 0.211 0.870
O 0.134 0.305 0.326
O 0.866 0.805 0.674
O 0.688 0.693 0.177
O 0.312 0.193 0.823
O 0.526 0.608 0.954
O 0.474 0.108 0.046
O 0.057 0.373 0.551
O 0.943 0.873 0.449

The last line of VASP's OSZICAR on the fine mesh, in eV for the primitive cell
O1, 40 atoms: 1 F= -.53425149E+03 E0= -.53425149E+03  d E =-.115209E-32
O2, 40 atoms: 1 F= -.53421905E+03 E0= -.53421905E+03  d E =-.546065E-37
F2-1, 40 atoms: 1 F= -.53420585E+03 E0= -.53420585E+03  d E =-.261543E-11
O4, 40 atoms: 1 F= -.53420525E+03 E0= -.53420525E+03  d E =-.375771E-14
O5, 40 atoms: 1 F= -.53416078E+03 E0= -.53416078E+03  d E =-.909621E-21
O6, 40 atoms: 1 F= -.53415695E+03 E0= -.53415695E+03  d E =-.347809E-32
O7, 40 atoms: 1 F= -.53414263E+03 E0= -.53414263E+03  d E =-.214257E-55
O8, 40 atoms: 1 F= -.53398150E+03 E0= -.53398150E+03  d E =-.501200E-53
O9, 40 atoms: 1 F= -.53394934E+03 E0= -.53394934E+03  d E =-.134752E-42
O10, 40 atoms: 1 F= -.53387513E+03 E0= -.53387513E+03  d E =-.335655E-33
O11, 40 atoms: 1 F= -.53385982E+03 E0= -.53385982E+03  d E =-.175508E-30
O12, 40 atoms: 1 F= -.53361591E+03 E0= -.53361591E+03  d E =-.119404E-46
O13, 40 atoms: 1 F= -.53347815E+03 E0= -.53347815E+03  d E =-.321813E-17
O14, 40 atoms: 1 F= -.53347178E+03 E0= -.53347178E+03  d E =-.326231E-44
O15, 40 atoms: 1 F= -.53339470E+03 E0= -.53339470E+03  d E =-.426581E-34
O16, 40 atoms: 1 F= -.53333657E+03 E0= -.53333657E+03  d E =-.919615E-34
O17, 40 atoms: 1 F= -.53326170E+03 E0= -.53326170E+03  d E =-.119259E-11
F2-4, 40 atoms: 1 F= -.53324956E+03 E0= -.53324956E+03  d E =-.316614E-56
O19, 40 atoms: 1 F= -.53321030E+03 E0= -.53321030E+03  d E =-.127783E-40
O20, 40 atoms: 1 F= -.53311436E+03 E0= -.53311436E+03  d E =-.974868E-20

Orderings in DFT, in meV per atom from the lowest. Those without an earlier name are named O with their rank
| Ordering | Atoms | Space group | Volume (Å³/atom) | Gap in r²SCAN+rVV10 (eV) | DFT | Predicted with it left out |
| --- | --- | --- | --- | --- | --- | --- |
| O1 | 40 | P1 | 10.55 | 3.476 | 0.00 | 7.06 |
| O2 | 40 | P1 | 10.53 | 3.454 | 0.81 | −0.42 |
| F2-1 | 40 | P1 | 10.58 | 3.263 | 1.14 | −0.25 |
| O4 | 40 | P1 | 10.59 | 3.258 | 1.16 | 3.71 |
| O5 | 40 | P1 | 10.54 | 3.705 | 2.27 | 13.61 |
| O6 | 40 | P1 | 10.61 | 3.715 | 2.36 | 10.22 |
| O7 | 40 | P1 | 10.60 | 3.168 | 2.72 | −1.87 |
| O8 | 40 | P1 | 10.69 | 3.727 | 6.75 | 9.45 |
| O9 | 40 | P1 | 10.65 | 3.538 | 7.55 | 2.14 |
| O10 | 40 | P1 | 10.63 | 3.298 | 9.41 | 11.52 |
| O11 | 40 | P1 | 10.53 | 3.509 | 9.79 | 1.34 |
| O12 | 40 | P1 | 10.56 | 3.493 | 15.89 | 16.45 |
| O13 | 40 | P1 | 10.63 | 3.529 | 19.33 | 17.34 |
| O14 | 40 | P1 | 10.58 | 3.225 | 19.49 | 23.91 |
| O15 | 40 | P1 | 10.80 | 3.424 | 21.42 | 21.91 |
| O16 | 40 | P1 | 10.55 | 3.741 | 22.87 | 19.33 |
| O17 | 40 | P1 | 11.00 | 3.300 | 24.74 | 20.23 |
| F2-4 | 40 | P1 | 10.68 | 3.249 | 25.05 | 22.24 |
| O19 | 40 | P1 | 10.81 | 3.046 | 26.03 | 22.99 |
| O20 | 40 | P1 | 10.93 | 3.808 | 28.43 | 23.16 |

## The lowest new orderings as DFT relaxed them

O1: a 4.189, b 9.932, c 10.157, α 87.3, β 90.4, γ 89.0
Sb 0.365 0.247 0.633
Sb 0.865 0.241 0.356
Lu 0.748 0.020 0.858
Sb 0.204 0.500 0.154
B 0.805 0.998 0.577
B 0.278 0.498 0.429
B 0.182 0.272 0.926
B 0.683 0.211 0.063
O 0.730 0.116 0.653
O 0.201 0.383 0.343
O 0.238 0.416 0.896
O 0.763 0.065 0.086
O 0.715 0.379 0.673
O 0.228 0.110 0.323
O 0.285 0.186 0.817
O 0.789 0.297 0.170
O 0.334 0.214 0.047
O 0.829 0.261 0.938
O 0.614 0.498 0.453
O 0.145 0.001 0.549
Sb 0.379 0.752 0.650
Sb 0.863 0.760 0.369
Lu 0.720 0.495 0.861
Lu 0.253 0.983 0.138
B 0.780 0.497 0.579
B 0.302 0.996 0.424
B 0.197 0.792 0.936
B 0.701 0.735 0.068
O 0.717 0.610 0.668
O 0.238 0.878 0.345
O 0.268 0.937 0.911
O 0.781 0.585 0.078
O 0.737 0.884 0.678
O 0.198 0.613 0.324
O 0.304 0.699 0.837
O 0.803 0.810 0.182
O 0.351 0.748 0.063
O 0.847 0.794 0.951
O 0.645 0.991 0.450
O 0.117 0.503 0.551
Energy 0.00 meV per atom.

O2: a 4.186, b 9.910, c 11.122, α 114.0, β 90.8, γ 89.1
Lu 0.738 0.447 0.358
Lu 0.238 0.552 0.637
Sb 0.368 0.073 0.146
Sb 0.848 0.922 0.860
B 0.189 0.258 0.435
B 0.671 0.746 0.564
B 0.778 0.286 0.076
B 0.287 0.710 0.924
O 0.255 0.391 0.410
O 0.750 0.609 0.584
O 0.710 0.443 0.156
O 0.229 0.551 0.843
O 0.271 0.597 0.320
O 0.799 0.400 0.678
O 0.716 0.222 0.177
O 0.209 0.773 0.824
O 0.628 0.722 0.952
O 0.117 0.277 0.050
O 0.322 0.743 0.549
O 0.838 0.263 0.448
Lu 0.712 0.930 0.361
Sb 0.187 0.068 0.654
Sb 0.353 0.569 0.137
Sb 0.859 0.440 0.865
B 0.171 0.739 0.427
B 0.692 0.266 0.566
B 0.788 0.786 0.079
B 0.276 0.208 0.928
O 0.231 0.866 0.395
O 0.769 0.122 0.578
O 0.720 0.944 0.165
O 0.194 0.052 0.845
O 0.298 0.114 0.334
O 0.778 0.885 0.673
O 0.715 0.716 0.173
O 0.194 0.272 0.822
O 0.614 0.218 0.951
O 0.127 0.776 0.050
O 0.343 0.278 0.561
O 0.817 0.737 0.441
Energy 0.81 meV per atom.

O4: a 6.433, b 6.544, c 10.206, α 90.7, β 91.6, γ 80.4
Sb 0.070 0.435 0.639
Sb 0.818 0.688 0.358
Lu 0.117 0.835 0.863
Lu 0.901 0.129 0.140
B 0.098 0.892 0.576
B 0.855 0.146 0.422
B 0.127 0.315 0.935
B 0.933 0.631 0.066
O 0.008 0.742 0.657
O 0.004 0.232 0.339
O 0.957 0.175 0.906
O 0.067 0.794 0.090
O 0.757 0.453 0.674
O 0.268 0.501 0.327
O 0.147 0.459 0.828
O 0.782 0.619 0.170
O 0.071 0.426 0.058
O 0.822 0.681 0.940
O 0.685 0.318 0.447
O 0.432 0.559 0.549
Sb 0.556 0.923 0.631
Sb 0.318 0.190 0.357
Sb 0.636 0.304 0.843
Lu 0.406 0.635 0.144
B 0.602 0.389 0.570
B 0.351 0.646 0.424
B 0.628 0.832 0.937
B 0.446 0.140 0.075
O 0.516 0.235 0.651
O 0.504 0.731 0.344
O 0.441 0.735 0.933
O 0.551 0.312 0.118
O 0.252 0.961 0.678
O 0.779 0.996 0.325
O 0.652 0.964 0.816
O 0.304 0.079 0.175
O 0.628 0.975 0.049
O 0.321 0.170 0.952
O 0.185 0.818 0.453
O 0.930 0.063 0.548
Energy 1.16 meV per atom.

O5: a 4.965, b 8.446, c 10.898, α 67.3, β 89.1, γ 89.3
Sb 0.448 0.453 0.377
Lu 0.467 0.580 0.657
Sb 0.952 0.806 0.120
Sb 0.088 0.220 0.850
B 0.002 0.688 0.424
B 0.976 0.378 0.581
B 0.504 0.572 0.075
B 0.498 0.396 0.935
O 0.301 0.655 0.423
O 0.788 0.262 0.676
O 0.794 0.614 0.074
O 0.247 0.456 0.859
O 0.843 0.692 0.308
O 0.226 0.354 0.660
O 0.345 0.571 0.192
O 0.710 0.489 0.843
O 0.497 0.211 0.955
O 0.560 0.912 0.037
O 0.868 0.553 0.539
O 0.048 0.345 0.457
Lu 0.528 0.959 0.358
Sb 0.572 0.069 0.651
Sb 0.028 0.235 0.171
Lu 0.991 0.668 0.866
B 0.016 0.184 0.430
B 0.945 0.864 0.561
B 0.519 0.062 0.077
B 0.484 0.885 0.915
O 0.255 0.178 0.351
O 0.646 0.836 0.582
O 0.756 0.047 0.162
O 0.298 0.012 0.827
O 0.791 0.192 0.341
O 0.114 0.749 0.660
O 0.288 0.036 0.170
O 0.724 0.901 0.825
O 0.372 0.711 0.958
O 0.490 0.408 0.063
O 0.982 0.042 0.557
O 0.990 0.860 0.427
Energy 2.27 meV per atom.

O6: a 4.975, b 8.466, c 10.937, α 112.9, β 89.7, γ 89.3
Lu 0.493 0.528 0.366
Sb 0.532 0.400 0.671
Lu 0.968 0.233 0.157
Sb 0.950 0.825 0.877
B 1.000 0.327 0.435
B 0.006 0.643 0.574
B 0.447 0.419 0.061
B 0.518 0.609 0.931
O 0.748 0.310 0.359
O 0.295 0.683 0.574
O 0.148 0.413 0.081
O 0.757 0.523 0.851
O 0.211 0.328 0.343
O 0.848 0.758 0.692
O 0.615 0.404 0.161
O 0.295 0.527 0.841
O 0.551 0.797 0.958
O 0.370 0.086 0.039
O 0.991 0.467 0.563
O 0.874 0.665 0.458
Sb 0.592 0.065 0.349
Sb 0.454 0.921 0.620
Sb 0.077 0.714 0.151
Lu 0.032 0.312 0.858
B 0.987 0.796 0.415
B 0.023 0.134 0.576
B 0.480 0.953 0.081
B 0.504 0.106 0.924
O 0.802 0.835 0.327
O 0.259 0.204 0.662
O 0.292 0.932 0.176
O 0.802 0.073 0.923
O 0.226 0.720 0.325
O 0.792 0.201 0.670
O 0.729 0.010 0.160
O 0.345 0.995 0.808
O 0.491 0.282 0.928
O 0.484 0.593 0.057
O 0.063 0.945 0.537
O 1.000 0.162 0.455
Energy 2.36 meV per atom.

O7: a 4.962, b 8.386, c 11.057, α 112.8, β 89.3, γ 88.8
Sb 0.488 0.494 0.360
Sb 0.507 0.376 0.637
Lu 0.950 0.206 0.144
Sb 0.089 0.830 0.846
B 0.001 0.315 0.424
B 0.011 0.641 0.570
B 0.405 0.437 0.071
B 0.538 0.617 0.937
O 0.760 0.305 0.343
O 0.255 0.719 0.653
O 0.117 0.416 0.095
O 0.825 0.572 0.934
O 0.223 0.302 0.325
O 0.792 0.737 0.669
O 0.587 0.439 0.175
O 0.385 0.507 0.820
O 0.499 0.796 0.945
O 0.501 0.103 0.055
O 0.014 0.461 0.549
O 0.010 0.656 0.446
Sb 0.504 0.991 0.356
Sb 0.520 0.888 0.630
Lu 0.979 0.715 0.139
Lu 0.049 0.325 0.863
B 0.009 0.813 0.420
B 0.013 0.140 0.577
B 0.442 0.940 0.071
B 0.566 0.124 0.933
O 0.774 0.804 0.338
O 0.252 0.206 0.657
O 0.155 0.946 0.108
O 0.869 0.100 0.908
O 0.238 0.801 0.326
O 0.790 0.230 0.679
O 0.624 0.926 0.170
O 0.404 0.003 0.822
O 0.491 0.298 0.944
O 0.402 0.603 0.052
O 0.010 0.956 0.547
O 0.001 0.161 0.454
Energy 2.72 meV per atom.

O8: a 4.970, b 8.423, c 11.034, α 112.2, β 92.3, γ 89.9
Sb 0.495 0.506 0.371
Sb 0.457 0.440 0.673
Lu 0.943 0.223 0.154
Sb 0.041 0.837 0.830
B 0.006 0.318 0.431
B 0.032 0.641 0.574
B 0.434 0.420 0.065
B 0.482 0.606 0.929
O 0.754 0.308 0.353
O 0.274 0.719 0.662
O 0.153 0.362 0.060
O 0.701 0.508 0.845
O 0.216 0.313 0.335
O 0.814 0.739 0.653
O 0.590 0.432 0.187
O 0.241 0.534 0.837
O 0.523 0.788 0.957
O 0.567 0.086 0.048
O 0.032 0.457 0.555
O 0.026 0.647 0.444
Sb 0.588 0.050 0.378
Lu 0.531 0.941 0.647
Sb 0.017 0.747 0.125
Lu 0.982 0.304 0.849
B 0.004 0.808 0.425
B 0.047 0.122 0.576
B 0.489 0.936 0.073
B 0.543 0.113 0.924
O 0.714 0.852 0.424
O 0.262 0.222 0.667
O 0.216 0.960 0.125
O 0.777 0.043 0.843
O 0.140 0.792 0.304
O 0.800 0.154 0.645
O 0.699 0.942 0.188
O 0.296 0.047 0.842
O 0.580 0.296 0.957
O 0.444 0.589 0.054
O 0.145 0.945 0.535
O 0.993 0.152 0.449
Energy 6.75 meV per atom.

O9: a 4.958, b 8.417, c 10.218, α 87.8, β 91.7, γ 90.0
Sb 0.497 0.317 0.354
Sb 0.436 0.128 0.644
Lu 0.954 0.127 0.134
Lu 0.026 0.385 0.858
B 0.008 0.098 0.420
B 0.021 0.347 0.578
B 0.407 0.402 0.067
B 0.554 0.169 0.932
O 0.761 0.133 0.343
O 0.269 0.364 0.663
O 0.125 0.364 0.088
O 0.844 0.160 0.917
O 0.224 0.137 0.328
O 0.803 0.386 0.660
O 0.595 0.350 0.172
O 0.378 0.108 0.829
O 0.479 0.341 0.941
O 0.495 0.082 0.058
O 0.041 0.169 0.549
O 0.024 0.423 0.450
Sb 0.576 0.856 0.372
Lu 0.533 0.589 0.651
Sb 0.024 0.663 0.131
Sb 0.006 0.831 0.827
B 0.016 0.592 0.427
B 0.055 0.827 0.568
B 0.467 0.911 0.074
B 0.498 0.664 0.930
O 0.726 0.640 0.426
O 0.250 0.900 0.656
O 0.196 0.884 0.122
O 0.740 0.610 0.862
O 0.164 0.636 0.309
O 0.815 0.801 0.651
O 0.684 0.861 0.185
O 0.267 0.637 0.827
O 0.526 0.830 0.956
O 0.421 0.582 0.053
O 0.165 0.673 0.534
O 0.980 0.921 0.446
Energy 7.55 meV per atom.

O10: a 4.964, b 8.530, c 10.907, α 113.0, β 90.1, γ 90.0
Sb 0.592 0.565 0.367
Sb 0.546 0.393 0.620
Sb 0.070 0.177 0.144
Sb 0.908 0.815 0.859
B 0.013 0.310 0.414
B 0.015 0.628 0.590
B 0.468 0.437 0.075
B 0.521 0.599 0.925
O 0.819 0.347 0.329
O 0.213 0.745 0.679
O 0.210 0.386 0.112
O 0.810 0.580 0.943
O 0.251 0.240 0.324
O 0.778 0.656 0.683
O 0.666 0.519 0.177
O 0.395 0.474 0.801
O 0.496 0.776 0.932
O 0.455 0.080 0.040
O 0.091 0.449 0.537
O 0.950 0.672 0.474
Lu 0.476 0.013 0.342
Sb 0.407 0.939 0.656
Lu 0.974 0.721 0.159
Lu 0.042 0.349 0.882
B 0.982 0.828 0.440
B 0.014 0.149 0.567
B 0.479 0.917 0.066
B 0.513 0.122 0.923
O 0.738 0.813 0.363
O 0.317 0.170 0.568
O 0.240 0.919 0.142
O 0.699 0.003 0.828
O 0.207 0.814 0.354
O 0.871 0.268 0.684
O 0.705 0.920 0.151
O 0.263 0.102 0.835
O 0.611 0.296 0.966
O 0.357 0.569 0.026
O 0.993 0.975 0.568
O 0.898 0.162 0.446
Energy 9.41 meV per atom.

O11: a 4.947, b 8.405, c 10.135, α 90.5, β 91.6, γ 90.2
Lu 0.500 0.358 0.365
Sb 0.503 0.078 0.672
Sb 0.986 0.179 0.168
Sb 0.985 0.419 0.854
B 0.996 0.100 0.431
B 0.067 0.351 0.560
B 0.497 0.396 0.083
B 0.510 0.143 0.933
O 0.747 0.134 0.347
O 0.358 0.389 0.573
O 0.262 0.366 0.168
O 0.742 0.100 0.845
O 0.214 0.140 0.341
O 0.904 0.419 0.665
O 0.732 0.378 0.175
O 0.278 0.103 0.841
O 0.522 0.313 0.960
O 0.507 0.061 0.057
O 0.022 0.178 0.555
O 0.966 0.421 0.433
Sb 0.559 0.876 0.367
Lu 0.497 0.625 0.641
Sb 0.043 0.630 0.126
Lu 0.010 0.888 0.858
B 0.963 0.595 0.424
B 0.019 0.834 0.578
B 0.482 0.892 0.068
B 0.495 0.646 0.924
O 0.669 0.636 0.418
O 0.253 0.879 0.663
O 0.187 0.851 0.073
O 0.695 0.581 0.839
O 0.128 0.650 0.312
O 0.780 0.842 0.661
O 0.647 0.834 0.184
O 0.236 0.637 0.840
O 0.585 0.811 0.949
O 0.453 0.568 0.051
O 0.089 0.672 0.540
O 0.964 0.924 0.453
Energy 9.79 meV per atom.

O12: a 4.155, b 10.032, c 11.073, α 113.8, β 89.5, γ 90.5
Lu 0.735 0.434 0.362
Lu 0.231 0.555 0.643
Sb 0.364 0.067 0.139
Sb 0.902 0.921 0.855
B 0.159 0.247 0.432
B 0.680 0.752 0.563
B 0.798 0.294 0.077
B 0.287 0.695 0.922
O 0.242 0.384 0.421
O 0.753 0.614 0.571
O 0.734 0.449 0.162
O 0.198 0.544 0.846
O 0.270 0.575 0.330
O 0.717 0.434 0.663
O 0.715 0.220 0.169
O 0.247 0.768 0.823
O 0.631 0.687 0.953
O 0.142 0.284 0.053
O 0.334 0.756 0.547
O 0.810 0.247 0.449
Sb 0.730 0.903 0.350
Sb 0.200 0.106 0.654
Sb 0.348 0.567 0.151
Lu 0.738 0.425 0.850
B 0.191 0.728 0.424
B 0.662 0.283 0.576
B 0.796 0.776 0.074
B 0.298 0.221 0.926
O 0.274 0.821 0.351
O 0.743 0.194 0.655
O 0.696 0.930 0.156
O 0.233 0.063 0.844
O 0.264 0.115 0.324
O 0.791 0.883 0.674
O 0.749 0.714 0.180
O 0.219 0.286 0.829
O 0.642 0.249 0.950
O 0.131 0.776 0.046
O 0.306 0.259 0.560
O 0.837 0.745 0.437
Energy 15.89 meV per atom.

O13: a 4.967, b 8.415, c 10.177, α 89.0, β 89.8, γ 89.0
Sb 0.559 0.371 0.367
Lu 0.490 0.110 0.650
Sb 0.019 0.170 0.131
Sb 0.921 0.364 0.847
B 0.957 0.094 0.432
B 0.055 0.338 0.568
B 0.496 0.396 0.077
B 0.518 0.141 0.924
O 0.668 0.150 0.432
O 0.308 0.387 0.619
O 0.252 0.360 0.145
O 0.756 0.121 0.836
O 0.102 0.130 0.313
O 0.823 0.360 0.658
O 0.723 0.351 0.178
O 0.289 0.103 0.846
O 0.545 0.318 0.953
O 0.527 0.064 0.053
O 0.092 0.166 0.542
O 0.964 0.423 0.439
Sb 0.533 0.859 0.366
Lu 0.474 0.636 0.657
Sb 0.069 0.641 0.123
Lu 0.023 0.895 0.844
B 0.975 0.601 0.428
B 0.001 0.838 0.577
B 0.515 0.894 0.069
B 0.530 0.657 0.923
O 0.679 0.643 0.420
O 0.241 0.891 0.643
O 0.224 0.855 0.077
O 0.723 0.579 0.836
O 0.141 0.652 0.314
O 0.766 0.854 0.662
O 0.673 0.845 0.188
O 0.282 0.676 0.850
O 0.647 0.812 0.958
O 0.480 0.569 0.054
O 0.075 0.669 0.546
O 0.935 0.920 0.448
Energy 19.33 meV per atom.

O14: a 4.162, b 10.013, c 10.169, α 87.3, β 89.8, γ 90.2
Sb 0.360 0.259 0.654
Lu 0.777 0.238 0.365
Sb 0.730 0.962 0.854
Lu 0.238 0.474 0.152
B 0.820 0.011 0.564
B 0.306 0.490 0.426
B 0.184 0.281 0.942
B 0.693 0.247 0.087
O 0.743 0.150 0.601
O 0.215 0.371 0.364
O 0.265 0.423 0.925
O 0.774 0.115 0.159
O 0.735 0.394 0.687
O 0.261 0.121 0.329
O 0.293 0.195 0.837
O 0.746 0.349 0.180
O 0.334 0.234 0.071
O 0.837 0.276 0.961
O 0.647 0.475 0.459
O 0.163 0.008 0.544
Sb 0.291 0.720 0.631
Sb 0.882 0.749 0.346
Lu 0.751 0.510 0.868
Sb 0.231 0.031 0.152
B 0.796 0.501 0.583
B 0.320 1.000 0.421
B 0.189 0.754 0.918
B 0.673 0.711 0.063
O 0.718 0.626 0.650
O 0.225 0.889 0.333
O 0.273 0.886 0.861
O 0.766 0.573 0.079
O 0.730 0.909 0.670
O 0.247 0.606 0.325
O 0.247 0.652 0.817
O 0.777 0.798 0.164
O 0.328 0.712 0.040
O 0.827 0.763 0.929
O 0.665 0.991 0.438
O 0.147 0.521 0.556
Energy 19.49 meV per atom.

O15: a 6.429, b 6.531, c 11.191, α 104.0, β 103.9, γ 98.5
Lu 0.499 0.903 0.657
Sb 0.990 0.518 0.373
Sb 0.149 0.068 0.838
Sb 0.472 0.505 0.142
B 0.922 0.888 0.582
B 0.569 0.609 0.438
B 0.633 0.084 0.927
B 0.904 0.424 0.064
O 0.142 0.880 0.653
O 0.450 0.777 0.433
O 0.639 0.877 0.853
O 0.718 0.533 0.062
O 0.433 0.557 0.655
O 0.110 0.001 0.321
O 0.480 0.173 0.834
O 0.985 0.366 0.192
O 0.079 0.575 0.052
O 0.295 0.755 0.953
O 0.429 0.404 0.431
O 0.196 0.225 0.535
Sb 0.901 0.388 0.660
Lu 0.496 0.052 0.356
Lu 0.537 0.553 0.853
Sb 0.973 0.009 0.140
B 0.401 0.366 0.555
B 0.023 0.094 0.427
B 0.105 0.574 0.929
B 0.414 0.930 0.073
O 0.575 0.233 0.587
O 0.854 0.224 0.377
O 0.193 0.394 0.856
O 0.289 0.058 0.148
O 0.870 0.066 0.686
O 0.667 0.545 0.321
O 0.889 0.559 0.835
O 0.533 0.833 0.176
O 0.559 0.087 0.043
O 0.853 0.222 0.968
O 0.890 0.937 0.463
O 0.760 0.683 0.557
Energy 21.42 meV per atom.

O16: a 4.172, b 9.945, c 10.194, α 94.0, β 90.4, γ 90.4
Sb 0.294 0.234 0.655
Sb 0.800 0.277 0.350
Sb 0.611 0.994 0.868
Sb 0.164 0.513 0.134
B 0.804 0.011 0.589
B 0.333 0.492 0.412
B 0.225 0.258 0.924
B 0.724 0.260 0.075
O 0.735 0.148 0.649
O 0.255 0.355 0.358
O 0.328 0.359 0.836
O 0.819 0.147 0.158
O 0.759 0.444 0.649
O 0.208 0.043 0.339
O 0.250 0.128 0.830
O 0.779 0.375 0.179
O 0.390 0.244 0.046
O 0.890 0.288 0.955
O 0.690 0.496 0.422
O 0.157 0.009 0.574
Lu 0.271 0.755 0.644
Lu 0.750 0.739 0.362
Lu 0.745 0.502 0.843
Sb 0.139 0.996 0.152
B 0.843 0.534 0.554
B 0.309 0.961 0.447
B 0.194 0.735 0.921
B 0.694 0.741 0.075
O 0.758 0.679 0.583
O 0.237 0.817 0.424
O 0.253 0.859 0.853
O 0.766 0.626 0.153
O 0.702 0.915 0.689
O 0.244 0.589 0.312
O 0.268 0.623 0.826
O 0.774 0.860 0.171
O 0.348 0.735 0.052
O 0.845 0.726 0.947
O 0.658 0.967 0.465
O 0.193 0.539 0.534
Energy 22.87 meV per atom.

O17: a 6.431, b 6.547, c 10.559, α 89.5, β 88.1, γ 81.9
Lu 0.139 0.378 0.641
Sb 0.869 0.718 0.357
Lu 0.069 0.824 0.838
Lu 0.900 0.121 0.114
B 0.080 0.880 0.575
B 0.875 0.142 0.433
B 0.115 0.345 0.939
B 0.882 0.641 0.058
O 0.042 0.702 0.641
O 0.065 0.249 0.434
O 0.964 0.192 0.900
O 0.005 0.809 0.051
O 0.777 0.394 0.660
O 0.352 0.533 0.325
O 0.138 0.483 0.838
O 0.749 0.644 0.181
O 0.008 0.436 0.058
O 0.738 0.661 0.948
O 0.696 0.295 0.450
O 0.428 0.527 0.548
Sb 0.517 0.901 0.671
Sb 0.345 0.121 0.360
Sb 0.670 0.310 0.833
Sb 0.443 0.591 0.149
B 0.607 0.359 0.569
B 0.400 0.656 0.433
B 0.600 0.856 0.924
B 0.416 0.143 0.076
O 0.484 0.216 0.649
O 0.572 0.772 0.401
O 0.413 0.825 0.856
O 0.556 0.291 0.132
O 0.177 0.012 0.664
O 0.862 0.025 0.309
O 0.716 0.975 0.817
O 0.260 0.089 0.179
O 0.580 0.975 0.039
O 0.307 0.219 0.969
O 0.227 0.836 0.457
O 0.881 0.980 0.528
Energy 24.74 meV per atom.

## Every temperature

Canonical Monte Carlo (mchammer), cooling 16 boxes of 6×12×6 cells with 1728 shared sites, for about 170 kept sweeps at each temperature. Energies are from the lowest ordering in DFT, and ± is the standard error over the boxes. Vibrations are left out. The random limit has 19.00 meV per atom (± 1.75 over refits, for its height over the lowest ordering's fitted energy), and an entropy of 0.1323 k per atom, from which the rest is integrated. Its error grows on cooling, and can take it below zero
| T (K) | Energy (meV/atom) | Heat capacity (k per shared site) | Entropy (k/atom) | Free energy (meV/atom) |
| --- | --- | --- | --- | --- |
| 40000 | 18.46 ± 0.02 | 0.001 ± 0.000 | 0.1322 | −437.34 |
| 16000 | 17.81 ± 0.01 | 0.004 ± 0.000 | 0.1319 | −164.06 |
| 9000 | 16.92 ± 0.01 | 0.014 ± 0.001 | 0.1310 | −84.68 |
| 6000 | 15.75 ± 0.01 | 0.034 ± 0.001 | 0.1291 | −51.01 |
| 4000 | 13.16 ± 0.02 | 0.167 ± 0.004 | 0.1229 | −29.19 |
| 3770 | 12.34 ± 0.02 | 0.262 ± 0.008 | 0.1204 | −26.78 |
| 3619 | 11.50 ± 0.03 | 0.375 ± 0.013 | 0.1178 | −25.23 |
| 3468 | 10.29 ± 0.05 | 0.591 ± 0.016 | 0.1138 | −23.72 |
| 3317 | 8.47 ± 0.04 | 0.827 ± 0.032 | 0.1076 | −22.28 |
| 3167 | 5.85 ± 0.06 | 0.977 ± 0.026 | 0.0982 | −20.95 |
| 3000 | 3.12 ± 0.04 | 0.896 ± 0.033 | 0.0879 | −19.61 |
| 2865 | 1.32 ± 0.03 | 0.715 ± 0.016 | 0.0808 | −18.62 |
| 2714 | −0.35 ± 0.02 | 0.529 ± 0.020 | 0.0738 | −17.62 |
| 2563 | −1.59 ± 0.03 | 0.436 ± 0.013 | 0.0684 | −16.69 |
| 2400 | −2.62 ± 0.02 | 0.318 ± 0.012 | 0.0636 | −15.76 |
| 2000 | −4.27 ± 0.01 | 0.175 ± 0.006 | 0.0548 | −13.71 |
| 1700 | −5.05 ± 0.01 | 0.130 ± 0.006 | 0.0498 | −12.35 |
| 1450 | −5.61 ± 0.01 | 0.136 ± 0.005 | 0.0457 | −11.32 |
| 1200 | −6.24 ± 0.01 | 0.155 ± 0.010 | 0.0401 | −10.39 |
| 1050 | −6.74 ± 0.02 | 0.219 ± 0.016 | 0.0350 | −9.90 |
| 900 | −7.45 ± 0.03 | 0.281 ± 0.041 | 0.0264 | −9.50 |
| 780 | −8.07 ± 0.04 | 0.172 ± 0.016 | 0.0178 | −9.27 |
| 680 | −8.49 ± 0.03 | 0.124 ± 0.015 | 0.0112 | −9.14 |
| 600 | −8.66 ± 0.03 | 0.058 ± 0.013 | 0.0080 | −9.08 |
| 520 | −8.77 ± 0.03 | 0.031 ± 0.005 | 0.0057 | −9.03 |
| 450 | −8.83 ± 0.03 | 0.021 ± 0.004 | 0.0043 | −9.00 |
| 390 | −8.86 ± 0.03 | 0.009 ± 0.002 | 0.0033 | −8.98 |
| 340 | −8.88 ± 0.03 | 0.008 ± 0.002 | 0.0029 | −8.96 |
| 300 | −8.89 ± 0.03 | 0.009 ± 0.003 | 0.0025 | −8.95 |
| 260 | −8.90 ± 0.03 | 0.001 ± 0.001 | 0.0020 | −8.95 |
| 225 | −8.91 ± 0.02 | 0.002 ± 0.001 | 0.0018 | −8.94 |
| 195 | −8.91 ± 0.02 | 0.001 ± 0.001 | 0.0016 | −8.94 |
| 170 | −8.91 ± 0.02 | 0.000 ± 0.000 | 0.0013 | −8.93 |
| 145 | −8.91 ± 0.02 | 0.000 ± 0.000 | 0.0013 | −8.93 |
| 125 | −8.91 ± 0.02 | 0.000 ± 0.000 | 0.0013 | −8.93 |
| 105 | −8.92 ± 0.02 | 0.000 ± 0.000 | 0.0011 | −8.93 |
| 90 | −8.92 ± 0.02 | 0.000 ± 0.000 | 0.0011 | −8.93 |
| 75 | −8.92 ± 0.02 | 0.000 ± 0.000 | 0.0011 | −8.92 |
| 62 | −8.92 ± 0.02 | 0.015 ± 0.015 | 0.0010 | −8.92 |
| 50 | −8.92 ± 0.02 | 0.000 ± 0.000 | 0.0008 | −8.92 |
| 40 | −8.92 ± 0.02 | 0.026 ± 0.026 | 0.0003 | −8.92 |

Order of Sb/Lu in those boxes. α is the Warren–Cowley parameter of a shell, with its number of neighbours: negative where unlike neighbours are commoner than by chance. The strongest wave's share of the occupations' variance, and the correlation beyond a quarter of the box along each axis (a root mean square), are near 0 without long-range order. Both leave out the order that comes from each element's preference for kinds of site, which the next table has, so they are also 0 in a crystal that is fully ordered in that way
| T (K) | α at 3.56 Å (1) | α at 3.64 Å (1) | α at 3.72 Å (1) | α at 3.73 Å (1) | α at 4.08 Å (1) | Strongest wave | Far along a | Far along b | Far along c |
| --- | --- | --- | --- | --- | --- | --- | --- | --- | --- |
| 40000 | −0.005 | 0.014 | 0.016 | −0.002 | 0.000 | 0.014 | 0.03 | 0.03 | 0.02 |
| 16000 | −0.019 | 0.040 | 0.033 | −0.009 | −0.010 | 0.014 | 0.03 | 0.02 | 0.03 |
| 9000 | −0.028 | 0.066 | 0.065 | −0.014 | −0.019 | 0.014 | 0.03 | 0.03 | 0.03 |
| 6000 | −0.051 | 0.106 | 0.091 | −0.032 | −0.035 | 0.015 | 0.03 | 0.03 | 0.03 |
| 4000 | −0.110 | 0.216 | 0.135 | −0.085 | −0.088 | 0.019 | 0.03 | 0.03 | 0.03 |
| 3770 | −0.130 | 0.256 | 0.146 | −0.108 | −0.109 | 0.020 | 0.04 | 0.03 | 0.03 |
| 3619 | −0.154 | 0.300 | 0.153 | −0.129 | −0.132 | 0.021 | 0.04 | 0.03 | 0.03 |
| 3468 | −0.191 | 0.360 | 0.168 | −0.165 | −0.168 | 0.022 | 0.04 | 0.03 | 0.03 |
| 3317 | −0.243 | 0.444 | 0.191 | −0.216 | −0.224 | 0.022 | 0.04 | 0.03 | 0.03 |
| 3167 | −0.319 | 0.563 | 0.227 | −0.294 | −0.303 | 0.019 | 0.04 | 0.02 | 0.03 |
| 3000 | −0.398 | 0.682 | 0.273 | −0.377 | −0.386 | 0.015 | 0.03 | 0.02 | 0.02 |
| 2865 | −0.447 | 0.755 | 0.305 | −0.430 | −0.437 | 0.013 | 0.02 | 0.02 | 0.02 |
| 2714 | −0.492 | 0.822 | 0.338 | −0.477 | −0.484 | 0.012 | 0.02 | 0.02 | 0.02 |
| 2563 | −0.524 | 0.870 | 0.363 | −0.513 | −0.518 | 0.011 | 0.02 | 0.02 | 0.02 |
| 2400 | −0.548 | 0.909 | 0.390 | −0.540 | −0.545 | 0.011 | 0.02 | 0.02 | 0.02 |
| 2000 | −0.583 | 0.965 | 0.444 | −0.579 | −0.581 | 0.011 | 0.02 | 0.02 | 0.02 |
| 1700 | −0.595 | 0.987 | 0.485 | −0.593 | −0.594 | 0.012 | 0.02 | 0.02 | 0.02 |
| 1450 | −0.598 | 0.994 | 0.534 | −0.597 | −0.598 | 0.015 | 0.03 | 0.02 | 0.02 |
| 1200 | −0.600 | 0.998 | 0.597 | −0.599 | −0.599 | 0.021 | 0.06 | 0.02 | 0.02 |
| 1050 | −0.600 | 0.999 | 0.652 | −0.600 | −0.600 | 0.032 | 0.11 | 0.03 | 0.03 |
| 900 | −0.600 | 1.000 | 0.737 | −0.600 | −0.600 | 0.057 | 0.20 | 0.05 | 0.05 |
| 780 | −0.600 | 1.000 | 0.818 | −0.600 | −0.600 | 0.089 | 0.28 | 0.08 | 0.07 |
| 680 | −0.600 | 1.000 | 0.875 | −0.600 | −0.600 | 0.108 | 0.33 | 0.12 | 0.09 |
| 600 | −0.600 | 1.000 | 0.899 | −0.600 | −0.600 | 0.116 | 0.35 | 0.13 | 0.10 |
| 520 | −0.600 | 1.000 | 0.913 | −0.600 | −0.600 | 0.118 | 0.37 | 0.14 | 0.10 |
| 450 | −0.600 | 1.000 | 0.918 | −0.600 | −0.600 | 0.125 | 0.38 | 0.15 | 0.10 |
| 390 | −0.600 | 1.000 | 0.921 | −0.600 | −0.600 | 0.125 | 0.38 | 0.15 | 0.10 |
| 340 | −0.600 | 1.000 | 0.922 | −0.600 | −0.600 | 0.125 | 0.39 | 0.15 | 0.09 |
| 300 | −0.600 | 1.000 | 0.922 | −0.600 | −0.600 | 0.124 | 0.39 | 0.15 | 0.09 |
| 260 | −0.600 | 1.000 | 0.922 | −0.600 | −0.600 | 0.121 | 0.39 | 0.15 | 0.09 |
| 225 | −0.600 | 1.000 | 0.922 | −0.600 | −0.600 | 0.121 | 0.39 | 0.15 | 0.09 |
| 195 | −0.600 | 1.000 | 0.922 | −0.600 | −0.600 | 0.120 | 0.40 | 0.15 | 0.09 |
| 170 | −0.600 | 1.000 | 0.922 | −0.600 | −0.600 | 0.121 | 0.40 | 0.15 | 0.09 |
| 145 | −0.600 | 1.000 | 0.922 | −0.600 | −0.600 | 0.121 | 0.40 | 0.15 | 0.09 |
| 125 | −0.600 | 1.000 | 0.922 | −0.600 | −0.600 | 0.121 | 0.40 | 0.15 | 0.09 |
| 105 | −0.600 | 1.000 | 0.922 | −0.600 | −0.600 | 0.122 | 0.40 | 0.15 | 0.09 |
| 90 | −0.600 | 1.000 | 0.922 | −0.600 | −0.600 | 0.121 | 0.40 | 0.15 | 0.09 |
| 75 | −0.600 | 1.000 | 0.922 | −0.600 | −0.600 | 0.122 | 0.40 | 0.15 | 0.09 |
| 62 | −0.600 | 1.000 | 0.922 | −0.600 | −0.600 | 0.121 | 0.40 | 0.15 | 0.09 |
| 50 | −0.600 | 1.000 | 0.922 | −0.600 | −0.600 | 0.122 | 0.40 | 0.15 | 0.09 |
| 40 | −0.600 | 1.000 | 0.922 | −0.600 | −0.600 | 0.123 | 0.40 | 0.15 | 0.09 |

The three sizes side by side, as 6×6×2 / 6×6×4 / 6×12×6 cells, with about 2667 / 1415 / 170 kept sweeps at each temperature. A larger box whose energy stays above a smaller one's may have fallen out of equilibrium, and its entropy is then too high
| T (K) | Energy (meV/atom) | Heat capacity (k per shared site) | Strongest wave of Sb/Lu |
| --- | --- | --- | --- |
| 40000 | 18.44 / 18.44 / 18.46 | 0.00 / 0.00 / 0.00 | 0.06 / 0.04 / 0.01 |
| 16000 | 17.80 / 17.82 / 17.81 | 0.00 / 0.00 / 0.00 | 0.06 / 0.04 / 0.01 |
| 9000 | 16.90 / 16.92 / 16.92 | 0.01 / 0.01 / 0.01 | 0.07 / 0.04 / 0.01 |
| 6000 | 15.66 / 15.73 / 15.75 | 0.04 / 0.04 / 0.03 | 0.07 / 0.04 / 0.01 |
| 4000 | 12.93 / 13.15 / 13.16 | 0.19 / 0.17 / 0.17 | 0.08 / 0.04 / 0.02 |
| 3770 | 12.07 / 12.30 / 12.34 | 0.26 / 0.26 / 0.26 | 0.08 / 0.05 / 0.02 |
| 3619 | 11.28 / 11.49 / 11.50 | 0.36 / 0.39 / 0.37 | 0.08 / 0.05 / 0.02 |
| 3468 | 9.99 / 10.30 / 10.29 | 0.54 / 0.57 / 0.59 | 0.08 / 0.05 / 0.02 |
| 3317 | 8.34 / 8.39 / 8.47 | 0.76 / 0.88 / 0.83 | 0.08 / 0.05 / 0.02 |
| 3167 | 6.33 / 5.98 / 5.85 | 0.93 / 1.00 / 0.98 | 0.08 / 0.04 / 0.02 |
| 3000 | 3.51 / 3.25 / 3.12 | 0.88 / 0.88 / 0.90 | 0.07 / 0.04 / 0.02 |
| 2865 | 1.64 / 1.32 / 1.32 | 0.73 / 0.70 / 0.72 | 0.06 / 0.03 / 0.01 |
| 2714 | −0.18 / −0.31 / −0.35 | 0.58 / 0.56 / 0.53 | 0.05 / 0.03 / 0.01 |
| 2563 | −1.49 / −1.59 / −1.59 | 0.42 / 0.43 / 0.44 | 0.05 / 0.03 / 0.01 |
| 2400 | −2.56 / −2.61 / −2.62 | 0.33 / 0.34 / 0.32 | 0.04 / 0.03 / 0.01 |
| 2000 | −4.20 / −4.26 / −4.27 | 0.18 / 0.18 / 0.17 | 0.04 / 0.03 / 0.01 |
| 1700 | −5.00 / −5.03 / −5.05 | 0.12 / 0.13 / 0.13 | 0.05 / 0.03 / 0.01 |
| 1450 | −5.52 / −5.57 / −5.61 | 0.12 / 0.13 / 0.14 | 0.05 / 0.03 / 0.01 |
| 1200 | −6.09 / −6.20 / −6.24 | 0.16 / 0.17 / 0.16 | 0.06 / 0.05 / 0.02 |
| 1050 | −6.61 / −6.71 / −6.74 | 0.20 / 0.24 / 0.22 | 0.08 / 0.06 / 0.03 |
| 900 | −7.22 / −7.73 / −7.45 | 0.26 / 0.47 / 0.28 | 0.10 / 0.14 / 0.06 |
| 780 | −7.83 / −8.60 / −8.07 | 0.20 / 0.26 / 0.17 | 0.12 / 0.23 / 0.09 |
| 680 | −8.10 / −9.02 / −8.49 | 0.16 / 0.10 / 0.12 | 0.13 / 0.26 / 0.11 |
| 600 | −8.30 / −9.13 / −8.66 | 0.10 / 0.03 / 0.06 | 0.13 / 0.26 / 0.12 |
| 520 | −8.39 / −9.16 / −8.77 | 0.08 / 0.00 / 0.03 | 0.13 / 0.27 / 0.12 |
| 450 | −8.50 / −9.17 / −8.83 | 0.07 / 0.00 / 0.02 | 0.13 / 0.27 / 0.12 |
| 390 | −8.56 / −9.17 / −8.86 | 0.05 / 0.00 / 0.01 | 0.13 / 0.27 / 0.13 |
| 340 | −8.59 / −9.17 / −8.88 | 0.03 / 0.00 / 0.01 | 0.13 / 0.27 / 0.13 |
| 300 | −8.61 / −9.17 / −8.89 | 0.01 / 0.00 / 0.01 | 0.13 / 0.27 / 0.12 |
| 260 | −8.61 / −9.17 / −8.90 | 0.00 / 0.00 / 0.00 | 0.13 / 0.27 / 0.12 |
| 225 | −8.61 / −9.17 / −8.91 | 0.00 / 0.00 / 0.00 | 0.13 / 0.27 / 0.12 |
| 195 | −8.61 / −9.17 / −8.91 | 0.00 / 0.00 / 0.00 | 0.13 / 0.27 / 0.12 |
| 170 | −8.61 / −9.17 / −8.91 | 0.00 / 0.00 / 0.00 | 0.13 / 0.27 / 0.12 |
| 145 | −8.61 / −9.17 / −8.91 | 0.00 / 0.00 / 0.00 | 0.13 / 0.27 / 0.12 |
| 125 | −8.61 / −9.17 / −8.91 | 0.00 / 0.00 / 0.00 | 0.13 / 0.27 / 0.12 |
| 105 | −8.61 / −9.17 / −8.92 | 0.00 / 0.00 / 0.00 | 0.13 / 0.27 / 0.12 |
| 90 | −8.61 / −9.17 / −8.92 | 0.00 / 0.00 / 0.00 | 0.13 / 0.27 / 0.12 |
| 75 | −8.61 / −9.17 / −8.92 | 0.00 / 0.00 / 0.00 | 0.13 / 0.27 / 0.12 |
| 62 | −8.61 / −9.17 / −8.92 | 0.00 / 0.00 / 0.01 | 0.13 / 0.27 / 0.12 |
| 50 | −8.61 / −9.17 / −8.92 | 0.00 / 0.00 / 0.00 | 0.13 / 0.27 / 0.12 |
| 40 | −8.61 / −9.17 / −8.92 | 0.00 / 0.00 / 0.03 | 0.13 / 0.27 / 0.12 |
